# HSE06 under pressure for F1-3: KTlV6Ag2Au2O18

Its self-consistent runs, the preliminary ones and those for corrections included. Energies and band edges depend on the cutoff and k-points, and different programs and functionals share no zero. A gap that is reported also takes in k-points off these meshes
| Program | Functional | Cutoff (eV) | Cell | Å³/atom | k-points | Energy (eV) | Band edges on its mesh (eV) | Pressure (GPa) | Largest force (eV/Å) |
| --- | --- | --- | --- | --- | --- | --- | --- | --- | --- |
| Our DFT code | r2scan+rvv10 | 500 | K2Tl2Ag4Au4V12O36 | 13.464 | 31 | −164522.89290 | 7.8622 9.5044 | −0.063 | 0.0015 |
| Our DFT code | r2scan+rvv10 | 500 | K2Tl2Ag4Au4V12O36 | 13.600 | 31 | −164522.87105 | 7.6737 9.3654 | −0.747 | 0.0018 |
| Our DFT code | r2scan+rvv10 | 500 | K2Tl2Ag4Au4V12O36 | 13.600 | 31 | −164522.86367 | 7.7163 9.3651 | −0.857 | 0.0005 |
| Our DFT code | r2scan+rvv10 | 500 | K2Tl2Ag4Au4V12O36 | 13.600 | 31 | −164522.84495 | 7.7135 9.3516 | −1.127 | 0.0005 |
| Our DFT code | r2scan+rvv10 | 500 | K2Tl2Ag4Au4V12O36 | 13.464 | 31 | −164522.88131 | 7.8683 9.5116 | 0.101 | 0.0015 |
| Our DFT code | r2scan+rvv10 | 500 | K2Tl2Ag4Au4V12O36 | 13.464 | 31 | −164522.87912 | 7.8992 9.5126 | −0.102 | 0.0022 |
| Our DFT code | r2scan+rvv10 | 500 | K2Tl2Ag4Au4V12O36 | 13.464 | 31 | −164522.87564 | 7.8591 9.4996 | −0.230 | 0.0028 |
| Our DFT code | r2scan+rvv10 | 500 | K2Tl2Ag4Au4V12O36 | 13.198 | 31 | −164522.82323 | 8.2218 9.7890 | 1.423 | 0.0013 |
| Our DFT code | r2scan+rvv10 | 500 | K2Tl2Ag4Au4V12O36 | 13.736 | 31 | −164522.82180 | 7.5156 9.2294 | −1.361 | 0.0021 |
| Our DFT code | hse06 | 500 | K2Tl2Ag4Au4V12O36 | 13.464 | 6 | −164324.94979 | 7.4104 9.9782 |  |  |
| Our DFT code | r2scan+rvv10 | 500 | K2Tl2Ag4Au4V12O36 | 13.198 | 8 | −164522.82322 | 8.2217 9.7721 |  |  |
| Our DFT code | r2scan+rvv10 | 500 | K2Tl2Ag4Au4V12O36 | 13.464 | 8 | −164522.89289 | 7.8621 9.4866 |  |  |
| Our DFT code | r2scan+rvv10 | 500 | K2Tl2Ag4Au4V12O36 | 13.736 | 7 | −164522.82197 | 7.5156 9.2109 |  |  |
| Our DFT code | hse06 | 500 | K2Tl2Ag4Au4V12O36 | 13.198 | 6 | −164324.59337 | 7.7778 10.2563 |  |  |
| Our DFT code | hse06 | 500 | K2Tl2Ag4Au4V12O36 | 13.464 | 6 | −164324.96195 | 7.4120 9.9813 |  |  |
| Our DFT code | hse06 | 500 | K2Tl2Ag4Au4V12O36 | 13.736 | 6 | −164325.19472 | 7.0593 9.7146 |  |  |
